# A pull to the peak of the stress for S1: EuAs3W3O18

Its self-consistent runs, the preliminary ones and those for corrections included. Energies and band edges depend on the program, functional, cutoff and k-points. A gap that is reported also takes in k-points off these meshes
| Program | Functional | Cutoff (eV) | Cell | Å³/atom | k-points | Energy (eV) | Band edges on its mesh (eV) | Pressure (GPa) | Largest force (eV/Å) |
| --- | --- | --- | --- | --- | --- | --- | --- | --- | --- |
| Our DFT code | r2scan+rvv10 (spin) | 500 | Eu2W6As6O36 | 13.153 | 10 | −129565.30033 | 5.9301 6.6414 | −0.397 | 0.2030 |
| Our DFT code | r2scan+rvv10 (spin) | 500 | Eu2W6As6O36 | 13.172 | 16 | −129565.31006 | 5.9016 6.6159 | −0.001 | 0.0060 |
| Our DFT code | r2scan+rvv10 (spin) | 500 | Eu2W6As6O36 | 13.172 | 52 | −129565.30447 | 5.9137 6.6161 | −0.001 | 0.1455 |
| Our DFT code | r2scan+rvv10 (spin) | 500 | Eu2W6As6O36 | 13.172 | 31 | −129565.30448 | 5.9137 6.6162 | −0.001 | 0.1455 |
| Our DFT code | r2scan+rvv10 (spin) | 500 | Eu2W6As6O36 | 13.229 | 31 | −129565.28061 | 5.8334 6.5246 | −0.276 | 0.0005 |
| Our DFT code | r2scan+rvv10 (spin) | 500 | Eu2W6As6O36 | 13.362 | 31 | −129565.25201 | 5.6915 6.3635 | −1.202 | 0.0009 |
| Our DFT code | r2scan+rvv10 (spin) | 500 | Eu2W6As6O36 | 13.362 | 31 | −129565.25754 | 5.6673 6.3198 | −1.008 | 0.0017 |
| Our DFT code | r2scan+rvv10 (spin) | 500 | Eu2W6As6O36 | 13.229 | 31 | −129565.26829 | 5.8508 6.5493 | −0.360 | 0.0021 |
| Our DFT code | r2scan+rvv10 (spin) | 500 | Eu2W6As6O36 | 13.229 | 31 | −129565.27329 | 5.8361 6.5462 | −0.104 | 0.0008 |
| Our DFT code | r2scan+rvv10 (spin) | 500 | Eu2W6As6O36 | 13.229 | 31 | −129565.26288 | 5.8385 6.5154 | −0.316 | 0.0015 |
| Our DFT code | r2scan+rvv10 (spin) | 500 | Eu2W6As6O36 | 13.252 | 31 | −129565.28297 | 5.8084 6.5031 | −0.393 | 0.0013 |
| Our DFT code | r2scan+rvv10 (spin) | 500 | Eu2W6As6O36 | 13.486 | 31 | −129564.96811 | 5.5464 6.1818 | −1.182 | 0.0017 |
| Our DFT code | r2scan+rvv10 (spin) | 500 | Eu2W6As6O36 | 13.510 | 31 | −129564.98709 | 5.5122 6.1567 | −1.219 | 0.0012 |
| Our DFT code | r2scan+rvv10 (spin) | 500 | Eu2W6As6O36 | 13.516 | 31 | −129564.97468 | 5.5094 6.1626 | −1.198 | 0.0005 |
| Our DFT code | r2scan+rvv10 (spin) | 500 | Eu2W6As6O36 | 13.515 | 31 | −129564.97499 | 5.5099 6.1608 | −1.214 | 0.0022 |
| Our DFT code | r2scan+rvv10 (spin) | 500 | Eu2W6As6O36 | 13.515 | 31 | −129564.97507 | 5.5093 6.1592 | −1.228 | 0.0014 |
| Our DFT code | r2scan+rvv10 (spin) | 500 | Eu2W6As6O36 | 13.850 | 31 | −129564.22621 | 5.1396 5.7569 | −1.661 | 0.0109 |
| Our DFT code | r2scan+rvv10 (spin) | 500 | Eu2W6As6O36 | 13.902 | 31 | −129564.23885 | 5.0805 5.7073 | −1.743 | 0.0124 |
| Our DFT code | r2scan+rvv10 (spin) | 500 | Eu2W6As6O36 | 13.912 | 31 | −129564.24046 | 5.0695 5.7018 | −1.727 | 0.0073 |
| Our DFT code | r2scan+rvv10 (spin) | 500 | Eu2W6As6O36 | 14.292 | 31 | −129563.41602 | 4.6826 5.2958 | −1.725 | 0.0109 |
| Our DFT code | r2scan+rvv10 (spin) | 500 | Eu2W6As6O36 | 14.342 | 31 | −129563.45685 | 4.5890 5.3124 | −1.816 | 0.0066 |
| Our DFT code | r2scan+rvv10 (spin) | 500 | Eu2W6As6O36 | 14.349 | 31 | −129563.45883 | 4.5810 5.3100 | −1.799 | 0.0076 |
| Our DFT code | r2scan+rvv10 (spin) | 500 | Eu2W6As6O36 | 14.768 | 31 | −129562.62671 | 4.2322 4.9361 | −1.756 | 0.0097 |
| Our DFT code | r2scan+rvv10 (spin) | 500 | Eu2W6As6O36 | 14.771 | 31 | −129562.62560 | 4.2293 4.9246 | −1.791 | 0.0069 |
| Our DFT code | r2scan+rvv10 (spin) | 500 | Eu2W6As6O36 | 15.175 | 31 | −129561.79752 | 3.9284 4.5790 | −1.933 | 0.0066 |
| Our DFT code | r2scan+rvv10 (spin) | 500 | Eu2W6As6O36 | 15.159 | 31 | −129561.79683 | 3.9394 4.5884 | −1.893 | 0.0104 |
| Our DFT code | r2scan+rvv10 (spin) | 500 | Eu2W6As6O36 | 15.144 | 31 | −129561.79624 | 3.9512 4.6002 | −1.834 | 0.0079 |
| Our DFT code | r2scan+rvv10 (spin) | 500 | Eu2W6As6O36 | 15.500 | 31 | −129560.97881 | 3.6781 4.2847 | −2.186 | 0.0047 |
| Our DFT code | r2scan+rvv10 (spin) | 500 | Eu2W6As6O36 | 15.405 | 31 | −129560.98373 | 3.7501 4.3609 | −1.900 | 0.0088 |
| Our DFT code | r2scan+rvv10 (spin) | 500 | Eu2W6As6O36 | 15.373 | 31 | −129560.98666 | 3.7752 4.3890 | −1.783 | 0.0095 |
| Our DFT code | r2scan+rvv10 (spin) | 500 | Eu2W6As6O36 | 15.261 | 31 | −129561.38504 | 3.8612 4.4968 | −1.813 | 0.0052 |
